# The study of a defect in HSE06 for S1: CsNa5O3

Its self-consistent runs, the preliminary ones and those for corrections included. Energies and band edges depend on the cutoff and k-points, and different programs and functionals share no zero. A gap that is reported also takes in k-points off these meshes
| Program | Functional | Cutoff (eV) | Cell | Å³/atom | k-points | Energy (eV) | Band edges on its mesh (eV) | Pressure (GPa) | Largest force (eV/Å) |
| --- | --- | --- | --- | --- | --- | --- | --- | --- | --- |
| Our DFT code | r2scan+rvv10 | 500 | Cs2Na10O6 | 15.853 | 10 | −29667.25249 | 4.8984 7.3566 | 0.212 | 0.0148 |
| Our DFT code | r2scan+rvv10 | 500 | Cs2Na10O6 | 15.954 | 10 | −29667.25418 | 4.8467 7.2796 | −0.005 | 0.0017 |
| Our DFT code | r2scan+rvv10 | 500 | Cs2Na10O6 | 15.954 | 25 | −29667.25436 | 4.8465 7.2796 | −0.004 | 0.0018 |
| Our DFT code | r2scan (the frozen core as stored) | 500 | Cs2Na10O6 | 15.954 | 10 | −29677.47274 | 4.8769 7.3682 | 0.700 | 0.0154 |
| Our DFT code | r2scan (the frozen core as stored) | 500 | Cs2Na10O6 | 15.954 | 25 | −29677.47290 | 4.8768 7.3682 | 0.700 | 0.0153 |
| Our DFT code | r2scan (the frozen core as stored) | 500 | Cs2Na10O6 | 15.954 | 25 | −29677.47290 | 4.8768 7.3682 |  |  |
| Our DFT code | hse06 (the frozen core as stored) | 500 | Cs2Na10O6 | 15.954 | 10 | −29625.49582 | 4.1460 7.4707 |  |  |
| Our DFT code | r2scan (the frozen core as stored) | 500 | Cs2Na10O6 | 15.954 | 20 | −29677.47292 | 4.8768 7.3682 | 0.700 | 0.0153 |
| VASP | r2scan | 420 | Cs2Na10O6 | 15.954 | 20 | −145.68978 |  | −0.697 | 0.0803 |
| VASP | r2scan+rvv10 | 420 | Cs2Na10O6 | 15.954 | 20 | −141.25517 |  | −1.417 | 0.0775 |
| Our DFT code | r2scan | 500 | Cs2Na10O6 | 15.954 | 10 | −29677.47086 | 4.8767 7.3681 | 0.704 | 0.0155 |
| Our DFT code | r2scan | 500 | Cs2Na10O6 | 15.954 | 25 | −29677.47102 | 4.8767 7.3681 | 0.704 | 0.0155 |
| Our DFT code | r2scan | 500 | Cs2Na10O6 | 15.954 | 10 | −29677.47086 | 4.8768 7.3681 |  |  |
| Our DFT code | r2scan | 500 | Cs2Na10O6 | 15.954 | 12 | −29677.47099 | 4.8767 7.3681 |  |  |

Its other runs
| Program | Run | Functional | Cutoff or basis | Atoms | k-mesh | Charge | Energy (eV) | Levels round the gap (eV) |
| --- | --- | --- | --- | --- | --- | --- | --- | --- |
| VASP | supercell | pbesol | 300 eV | 90 | one point |  | −345.51000 | 1.678 1.686 4.291 4.467 |
| VASP | supercell | pbesol | 300 eV | 89 | one point | +2 | −340.97327 | 2.159 2.174 2.610 4.356 |
| VASP | supercell | pbesol | 300 eV | 89 | one point | +2 | −341.66421 | 2.114 2.128 2.704 4.194 |
| VASP | supercell | pbesol | 300 eV | 89 | one point | +2 | −340.98008 | 2.126 2.135 2.581 4.385 |
| VASP | supercell | pbesol | 300 eV | 89 | one point |  | −335.63968 | 1.715 3.468 4.302 4.588 |
| VASP | supercell | pbesol | 300 eV | 89 | one point |  | −335.63852 | 1.709 3.470 4.301 4.587 |
| VASP | supercell | pbesol | 300 eV | 89 | one point | +1 | −339.11934 | 1.898 2.656 4.266 4.415; 1.882 1.899 3.552 4.381 |
| VASP | supercell | pbesol | 300 eV | 89 | one point | +1 | −339.11965 | 1.913 2.665 4.264 4.418; 1.897 1.914 3.557 4.378 |
| VASP | supercell | pbesol | 300 eV | 89 | one point | +1 | −339.11914 | 1.902 2.659 4.266 4.420; 1.885 1.902 3.555 4.379 |
| VASP | supercell | r2scan+rvv10 | 420 eV | 90 | one point |  | −706.25584 | 1.078 1.080 4.193 4.437 |
| VASP | supercell | r2scan+rvv10 | 420 eV | 89 | one point | +2 | −700.36400 | 1.492 1.507 2.088 3.861 |
| VASP | supercell | r2scan+rvv10 | 420 eV | 89 | one point |  | −695.19036 | 1.090 3.188 4.205 4.503 |
| VASP | supercell | r2scan+rvv10 | 420 eV | 89 | one point | +1 | −698.43244 | 1.285 1.975 4.087 4.261; 1.270 1.285 3.151 4.245 |
| VASP | supercell | hse06 | 420 eV | 89 | one point | +2 | −388.27228 | 0.841 0.879 2.345 4.030 |
| VASP | supercell | hse06 | 420 eV | 90 | one point |  | −394.95951 | 0.391 0.405 4.413 4.550 |
| VASP | supercell | hse06 | 420 eV | 89 | one point | +1 | −386.29407 | 0.633 1.746 4.200 4.402; 0.593 0.634 3.263 4.428 |
| VASP | supercell | hse06 | 420 eV | 89 | one point |  | −383.10397 | 0.423 2.954 4.390 4.624 |
